# A search for the easiest sulfiding for S9: TaTlRuO5

Its self-consistent runs, the preliminary ones and those for corrections included. Energies and band edges depend on the cutoff and k-points, and different programs and functionals share no zero
| Program | Functional | Cutoff (eV) | Cell | Å³/atom | k-points | Energy (eV) | Pressure (GPa) | Largest force (eV/Å) |
| --- | --- | --- | --- | --- | --- | --- | --- | --- |
| VASP | r2scan+rvv10 (spin) | 500 | Ru2O4 | 10.396 | 15 | −80.16348 |  | 0.1386 |
| VASP | r2scan+rvv10 | 600 | Ru2O4 | 10.327 | 24 | −80.19025 | −0.016 | 0.0177 |
| VASP | r2scan+rvv10 (spin) | 500 | Ru2O4 | 10.327 | 33 | −80.16431 |  | 0.0301 |
| VASP | r2scan+rvv10 | 500 | Ru2O4 | 10.327 | 33 | −80.16432 |  | 0.0307 |
| VASP | r2scan+rvv10 (spin) | 500 | Ru2O4 | 10.327 | 33 | −80.23112 |  | 0.1119 |
| VASP | r2scan+rvv10 (spin) | 500 | Ru4O8 | 10.327 | 18 | −160.34612 |  | 0.3555 |
| VASP | r2scan+rvv10 (spin) | 500 | Ru4O8 | 10.327 | 32 | −160.32042 |  | 0.1981 |
| VASP | r2scan+rvv10 (spin) | 500 | Ru4O8 | 10.327 | 17 | −160.34830 |  | 0.3839 |
| VASP | r2scan+rvv10 (spin) | 600 | Ru4O8 | 10.333 | 13 | −160.41012 | 0.019 | 0.0025 |
| VASP | r2scan+rvv10 (spin) | 600 | Ru4O8 | 10.324 | 13 | −160.40806 | −0.023 | 0.0008 |
| VASP | r2scan+rvv10 (spin) | 600 | Ru2O4 | 10.422 | 24 | −80.24957 | 0.023 | 0.0257 |
| VASP | r2scan+rvv10 (spin) | 600 | Ru2O4 | 10.422 | 84 | −80.25477 | −0.007 | 0.0274 |
| VASP | r2scan+rvv10 (spin) | 500 | Ta8Tl8O24 | 15.088 | 6 | −1065.60578 |  | 0.1362 |
| VASP | r2scan+rvv10 | 600 | Ta8Tl8O24 | 14.961 | 4 | −1065.70074 | 0.033 | 0.0146 |
| VASP | r2scan+rvv10 | 600 | Ta8Tl8O24 | 14.961 | 14 | −1065.68784 | 0.064 | 0.0097 |
| VASP | r2scan+rvv10 | 600 | S1H2 | 650.000 | 1 | −14.82476 | −0.001 | 0.0001 |
| VASP | r2scan+rvv10 | 600 | O1H2 | 650.000 | 1 | −15.06425 | −0.002 | 0.0013 |
| VASP | r2scan+rvv10 | 600 | O1H2 | 650.000 | 1 | −15.06426 | −0.002 | 0.0012 |
| VASP | r2scan+rvv10 (spin) | 500 | Ru4S8 | 14.992 | 6 | −170.88423 |  | 0.0163 |
| VASP | r2scan+rvv10 | 600 | Ru4S8 | 14.782 | 6 | −170.96520 | −0.004 | 0.0022 |
| VASP | r2scan+rvv10 | 600 | Ru4S8 | 14.782 | 15 | −170.97122 | −0.030 | 0.0018 |
| VASP | r2scan+rvv10 | 600 | Ru4S8 | 14.782 | 12 | −170.97132 | −0.029 | 0.0016 |
| VASP | r2scan+rvv10 (spin) | 500 | Tl4Ta20O52 | 13.655 | 4 | −1750.86357 |  | 0.2821 |
| VASP | r2scan+rvv10 | 600 | Tl4Ta20O52 | 13.494 | 3 | −1751.04080 | 0.006 | 0.0182 |
| VASP | r2scan+rvv10 | 600 | Tl4Ta20O52 | 13.494 | 12 | −1751.05434 | −0.009 | 0.0147 |
